# The study of a defect in HSE06 for S1: Mg5Sb4S2O9

Its self-consistent runs, the preliminary ones and those for corrections included. Energies and band edges depend on the cutoff and k-points, and different programs and functionals share no zero. A gap that is reported also takes in k-points off these meshes
| Program | Functional | Cutoff (eV) | Cell | Å³/atom | k-points | Energy (eV) | Band edges on its mesh (eV) | Pressure (GPa) | Largest force (eV/Å) |
| --- | --- | --- | --- | --- | --- | --- | --- | --- | --- |
| Our DFT code | r2scan+rvv10 | 500 | Mg10Sb8O18S4 | 16.155 | 10 | −85119.37241 | 6.1597 8.9893 | −0.087 | 0.1417 |
| Our DFT code | r2scan+rvv10 | 500 | Mg10Sb8O18S4 | 16.160 | 10 | −85119.37764 | 6.1603 9.0038 | −0.012 | 0.0095 |
| Our DFT code | r2scan+rvv10 | 500 | Mg10Sb8O18S4 | 16.160 | 37 | −85119.37749 | 6.1758 8.9076 | −0.012 | 0.0095 |
| Our DFT code | r2scan (the frozen core as stored) | 500 | Mg10Sb8O18S4 | 16.160 | 10 | −85146.57961 | 6.1740 9.0524 | 0.825 | 0.0538 |
| Our DFT code | r2scan (the frozen core as stored) | 500 | Mg10Sb8O18S4 | 16.160 | 37 | −85146.57948 | 6.1893 8.9595 | 0.825 | 0.0537 |
| Our DFT code | r2scan (the frozen core as stored) | 500 | Mg10Sb8O18S4 | 16.160 | 37 | −85146.57948 | 6.1893 8.9595 |  |  |
| Our DFT code | hse06 (the frozen core as stored) | 500 | Mg10Sb8O18S4 | 16.160 | 6 | −84998.12966 | 5.8138 9.2034 |  |  |
| Our DFT code | r2scan (the frozen core as stored) | 500 | Mg10Sb8O18S4 | 16.160 | 22 | −85146.57950 | 6.1837 8.9773 | 0.825 | 0.0537 |
| VASP | r2scan | 420 | Mg10Sb8O18S4 | 16.160 | 22 | −466.78744 |  | −0.703 | 0.1115 |
| VASP | r2scan+rvv10 | 420 | Mg10Sb8O18S4 | 16.160 | 22 | −460.32948 |  | −1.446 | 0.1859 |
| Our DFT code | r2scan | 500 | Mg10Sb8O18S4 | 16.160 | 10 | −85146.58883 | 6.1758 9.0533 | 0.836 | 0.0516 |
| Our DFT code | r2scan | 500 | Mg10Sb8O18S4 | 16.160 | 37 | −85146.58870 | 6.1911 8.9601 | 0.836 | 0.0517 |
| Our DFT code | r2scan | 500 | Mg10Sb8O18S4 | 16.160 | 10 | −85146.58883 | 6.1758 9.0533 |  |  |
| Our DFT code | r2scan | 500 | Mg10Sb8O18S4 | 16.160 | 16 | −85146.58869 | 6.1785 9.0177 |  |  |

Its other runs
| Program | Run | Functional | Cutoff or basis | Atoms | k-mesh | Charge | Energy (eV) | Levels round the gap (eV) |
| --- | --- | --- | --- | --- | --- | --- | --- | --- |
| VASP | supercell | pbesol | 300 eV | 80 | one point |  | −476.08140 | 3.419 3.556 6.102 6.194 |
| VASP | supercell | pbesol | 300 eV | 79 | one point | +2 | −478.49531 | 3.300 3.428 4.253 5.842 |
| VASP | supercell | pbesol | 300 eV | 79 | one point | +2 | −479.49091 | 3.290 3.412 5.799 5.864 |
| VASP | supercell | pbesol | 300 eV | 79 | one point |  | −470.30480 | 3.328 4.070 5.878 5.975 |
| VASP | supercell | pbesol | 300 eV | 79 | one point |  | −470.30604 | 3.328 4.076 5.878 5.973 |
| VASP | supercell | pbesol | 300 eV | 79 | one point |  | −470.30492 | 3.328 4.077 5.884 5.979 |
| VASP | supercell | pbesol | 300 eV | 79 | one point | +1 | −474.41616 | 3.355 3.982 5.805 5.986; 3.271 3.360 4.511 5.863 |
| VASP | supercell | pbesol | 300 eV | 79 | one point | +1 | −474.41535 | 3.353 3.994 5.817 5.989; 3.271 3.357 4.525 5.867 |
| VASP | supercell | pbesol | 300 eV | 79 | one point | +1 | −473.78871 | 3.370 5.538 5.736 5.928; 3.274 3.380 5.733 5.831 |
| VASP | supercell | r2scan+rvv10 | 420 eV | 80 | one point |  | −920.63424 | 3.083 3.241 6.149 6.239 |
| VASP | supercell | r2scan+rvv10 | 420 eV | 79 | one point | +2 | −919.73577 | 2.968 3.087 5.726 5.897 |
| VASP | supercell | r2scan+rvv10 | 420 eV | 79 | one point |  | −911.15761 | 3.003 3.804 5.897 6.012 |
| VASP | supercell | r2scan+rvv10 | 420 eV | 79 | one point | +1 | −915.04161 | 3.040 3.526 5.777 5.982; 2.944 3.045 4.458 5.887 |
| VASP | supercell | pbesol | 300 eV | 80 | one point |  | −476.07880 | 3.418 3.552 6.102 6.189 |
| VASP | supercell | hse06 | 420 eV | 79 | one point | +2 | −557.50355 | 2.547 2.682 5.996 6.127 |
| VASP | supercell | hse06 | 420 eV | 80 | one point |  | −555.44611 | 2.655 2.833 6.367 6.480 |
| VASP | supercell | hse06 | 420 eV | 79 | one point | +1 | −552.70167 | 2.634 3.201 5.936 6.201; 2.522 2.639 4.601 6.119 |
| VASP | supercell | hse06 | 420 eV | 79 | one point |  | −548.89213 | 2.590 3.475 6.122 6.249 |
